# Tests for magnetic moments: Na4MnSiPt2Pb4CSeF36

The nominal charges in Na4MnSiPt2Pb4CSeF36 are Na +1, Mn +4, Si +4, Pt +4, Pb +2, C +4, Se +4 and F -1.

Our DFT code, spin-polarised r²SCAN+U with U in eV of Mn 5.5, Pt 3.36, polymorph F1 (a further ordering), seeded moments: free atoms (some lines and columns)
Crystal: 50 atoms, lattice volume = 661.601 Å³
Starting moments: Σ|m| = 11 μB on 3 of 50 sites
SCF iter   1: F=-117312.674643 eV  dr2=9.41e2  M=3.015 μB ∫|m|=3.655 μB
SCF iter   2: F=-117989.846592 eV  dr2=2.00e2  M=3.000 μB ∫|m|=4.122 μB
SCF iter   9: F=-118145.451123 eV  dr2=7.00e-2  M=3.000 μB ∫|m|=3.799 μB
SCF iter  17: F=-118145.531729 eV  dr2=1.21e-6  M=3.000 μB ∫|m|=3.513 μB
SCF converged after 17 iterations
Magnetization: 3.0000 μB (211.0000 up, 208.0000 down)
Absolute magnetization: 3.5337 μB (∫|ρ↑−ρ↓|, with the PAW one-centre terms)
E sigma→0 (E₀):  -118145.531729 eV

Our DFT code, spin-polarised r²SCAN+U with U in eV of Mn 5.5, Pt 3.36, polymorph F1 (a further ordering), seeded moments: nominal charges (some lines and columns)
Crystal: 50 atoms, lattice volume = 661.601 Å³
Starting moments: Σ|m| = 10.45 μB on 3 of 50 sites
SCF iter   1: dr2=9.32e2  M=3.014 μB ∫|m|=3.691 μB
SCF iter   2: dr2=2.11e2  M=3.000 μB ∫|m|=4.086 μB
SCF iter  12: F=-118145.142533 eV  dr2=7.91e-1  M=3.000 μB ∫|m|=3.904 μB
SCF iter  22: F=-118145.531721 eV  dr2=1.10e-5  M=3.000 μB ∫|m|=3.526 μB
SCF converged after 22 iterations
Magnetization: 3.0000 μB (211.0000 up, 208.0000 down)
Absolute magnetization: 3.5466 μB (∫|ρ↑−ρ↓|, with the PAW one-centre terms)
E sigma→0 (E₀):  -118145.531721 eV

Our DFT code, spin-polarised r²SCAN+U with U in eV of Mn 5.5, Pt 3.36, polymorph F1 (a further ordering), seeded moments: last state (some lines and columns)
Crystal: 50 atoms, lattice volume = 661.601 Å³
Starting moments: Σ|m| = 2.92 μB on 1 of 50 sites
SCF iter   1: dr2=7.69e2  M=0.006 μB ∫|m|=0.246 μB
SCF iter   2: dr2=2.82e2  M=0.012 μB ∫|m|=0.555 μB
SCF iter  10: F=-118145.247852 eV  dr2=6.58e-1  M=3.000 μB ∫|m|=3.481 μB
SCF iter  19: F=-118145.531730 eV  dr2=1.37e-5  M=3.000 μB ∫|m|=3.521 μB
SCF converged after 19 iterations
Magnetization: 3.0000 μB (211.0000 up, 208.0000 down)
Absolute magnetization: 3.5419 μB (∫|ρ↑−ρ↓|, with the PAW one-centre terms)
E sigma→0 (E₀):  -118145.531730 eV

Our DFT code, spin-polarised r²SCAN+U with U in eV of Mn 5.51, Pt 3.35, polymorph F2 (state F2-1), seeded moments: free atoms (some lines and columns)
Crystal: 50 atoms, lattice volume = 685.667 Å³
Starting moments: Σ|m| = 11 μB on 3 of 50 sites
SCF iter   1: F=-117268.192763 eV  dr2=9.90e2  M=3.117 μB ∫|m|=3.765 μB
SCF iter   2: F=-117987.415910 eV  dr2=2.05e2  M=3.000 μB ∫|m|=4.189 μB
SCF iter   9: F=-118145.399977 eV  dr2=6.95e-2  M=3.000 μB ∫|m|=3.866 μB
SCF iter  16: F=-118145.467980 eV  dr2=7.79e-6  M=3.000 μB ∫|m|=3.529 μB
SCF converged after 16 iterations
Magnetization: 3.0000 μB (211.0000 up, 208.0000 down)
Absolute magnetization: 3.5492 μB (∫|ρ↑−ρ↓|, with the PAW one-centre terms)
E sigma→0 (E₀):  -118145.467980 eV

Our DFT code, spin-polarised r²SCAN+U with U in eV of Mn 5.51, Pt 3.35, polymorph F2 (state F2-1), seeded moments: nominal charges (some lines and columns)
Crystal: 50 atoms, lattice volume = 685.667 Å³
Starting moments: Σ|m| = 10.45 μB on 3 of 50 sites
SCF iter   1: dr2=9.77e2  M=3.180 μB ∫|m|=3.768 μB
SCF iter   2: dr2=2.17e2  M=3.004 μB ∫|m|=4.242 μB
SCF iter  11: F=-118145.173620 eV  dr2=7.10e-2  M=3.000 μB ∫|m|=4.398 μB
SCF iter  20: F=-118145.467986 eV  dr2=8.35e-7  M=3.000 μB ∫|m|=3.531 μB
SCF converged after 20 iterations
Magnetization: 3.0000 μB (211.0000 up, 208.0000 down)
Absolute magnetization: 3.5517 μB (∫|ρ↑−ρ↓|, with the PAW one-centre terms)
E sigma→0 (E₀):  -118145.467986 eV

Our DFT code, spin-polarised r²SCAN+U with U in eV of Mn 5.51, Pt 3.35, polymorph F2 (state F2-1), seeded moments: last state (some lines and columns)
Crystal: 50 atoms, lattice volume = 685.667 Å³
Starting moments: Σ|m| = 2.93 μB on 1 of 50 sites
SCF iter   1: dr2=8.02e2  M=0.008 μB ∫|m|=0.256 μB
SCF iter   2: dr2=6.22e1  M=3.000 μB ∫|m|=3.134 μB
SCF iter   8: dr2=4.05e-2  M=3.000 μB ∫|m|=3.480 μB
SCF iter  15: F=-118145.467981 eV  dr2=1.79e-6  M=3.000 μB ∫|m|=3.529 μB
SCF converged after 15 iterations
Magnetization: 3.0000 μB (211.0000 up, 208.0000 down)
Absolute magnetization: 3.5491 μB (∫|ρ↑−ρ↓|, with the PAW one-centre terms)
E sigma→0 (E₀):  -118145.467981 eV

Our DFT code, spin-polarised r²SCAN+U with U in eV of Mn 5.52, Pt 3.38, polymorph S167, seeded moments: free atoms (some lines and columns)
Crystal: 50 atoms, lattice volume = 698.224 Å³
Starting moments: Σ|m| = 11 μB on 3 of 50 sites
SCF iter   1: F=-117311.526871 eV  dr2=9.47e2  M=3.770 μB ∫|m|=4.212 μB
SCF iter   2: F=-118098.269327 eV  dr2=7.83e1  M=3.000 μB ∫|m|=4.686 μB
SCF iter  10: F=-118144.874809 eV  dr2=8.41e-1  M=3.000 μB ∫|m|=3.693 μB
SCF iter  18: F=-118145.197050 eV  dr2=1.84e-5  M=3.000 μB ∫|m|=3.527 μB
SCF converged after 18 iterations
Magnetization: 3.0000 μB (211.0000 up, 208.0000 down)
Absolute magnetization: 3.5479 μB (∫|ρ↑−ρ↓|, with the PAW one-centre terms)
E sigma→0 (E₀):  -118145.197050 eV

Our DFT code, spin-polarised r²SCAN+U with U in eV of Mn 5.52, Pt 3.38, polymorph S167, seeded moments: nominal charges (some lines and columns)
Crystal: 50 atoms, lattice volume = 698.224 Å³
Starting moments: Σ|m| = 10.45 μB on 3 of 50 sites
SCF iter   1: dr2=9.38e2  M=3.878 μB ∫|m|=4.148 μB
SCF iter   2: dr2=7.16e1  M=4.017 μB ∫|m|=5.691 μB
SCF iter  12: F=-118144.573914 eV  dr2=1.49e0  M=3.000 μB ∫|m|=3.927 μB
SCF iter  23: F=-118145.197030 eV  dr2=1.40e-5  M=3.000 μB ∫|m|=3.536 μB
SCF converged after 23 iterations
Magnetization: 3.0000 μB (211.0000 up, 208.0000 down)
Absolute magnetization: 3.5573 μB (∫|ρ↑−ρ↓|, with the PAW one-centre terms)
E sigma→0 (E₀):  -118145.197030 eV

Our DFT code, spin-polarised r²SCAN+U with U in eV of Mn 5.52, Pt 3.38, polymorph S167, seeded moments: last state (some lines and columns)
Crystal: 50 atoms, lattice volume = 698.224 Å³
Starting moments: Σ|m| = 2.92 μB on 1 of 50 sites
SCF iter   1: dr2=7.69e2  M=0.004 μB ∫|m|=0.238 μB
SCF iter   2: dr2=6.24e1  M=3.000 μB ∫|m|=3.137 μB
SCF iter   8: dr2=4.22e-2  M=3.000 μB ∫|m|=3.475 μB
SCF iter  15: F=-118145.197050 eV  dr2=2.65e-6  M=3.000 μB ∫|m|=3.521 μB
SCF converged after 15 iterations
Magnetization: 3.0000 μB (211.0000 up, 208.0000 down)
Absolute magnetization: 3.5423 μB (∫|ρ↑−ρ↓|, with the PAW one-centre terms)
E sigma→0 (E₀):  -118145.197050 eV

Our DFT code, spin-polarised r²SCAN+U with U in eV of Mn 5.52, Pt 3.35, polymorph S202, seeded moments: free atoms (some lines and columns)
Crystal: 50 atoms, lattice volume = 740.160 Å³
Starting moments: Σ|m| = 11 μB on 3 of 50 sites
SCF iter   1: F=-116879.919455 eV  dr2=1.41e3  M=0.057 μB ∫|m|=0.829 μB
SCF iter   2: F=-118031.400271 eV  dr2=1.58e2  M=3.000 μB ∫|m|=4.171 μB
SCF iter  10: F=-118145.231994 eV  dr2=5.25e-2  M=3.000 μB ∫|m|=3.651 μB
SCF iter  18: F=-118145.275506 eV  dr2=3.84e-7  M=3.000 μB ∫|m|=3.546 μB
SCF converged after 18 iterations
Magnetization: 3.0000 μB (211.0000 up, 208.0000 down)
Absolute magnetization: 3.5656 μB (∫|ρ↑−ρ↓|, with the PAW one-centre terms)
E sigma→0 (E₀):  -118145.275506 eV

Our DFT code, spin-polarised r²SCAN+U with U in eV of Mn 5.52, Pt 3.35, polymorph S202, seeded moments: nominal charges (some lines and columns)
Crystal: 50 atoms, lattice volume = 740.160 Å³
Starting moments: Σ|m| = 10.45 μB on 3 of 50 sites
SCF iter   1: dr2=1.06e3  M=3.604 μB ∫|m|=3.923 μB
SCF iter   2: dr2=1.93e2  M=5.000 μB ∫|m|=5.786 μB
SCF iter  11: F=-118144.830339 eV  dr2=1.09e-1  M=3.000 μB ∫|m|=4.636 μB
SCF iter  20: F=-118145.275502 eV  dr2=5.95e-6  M=3.000 μB ∫|m|=3.546 μB
SCF converged after 20 iterations
Magnetization: 3.0000 μB (211.0000 up, 208.0000 down)
Absolute magnetization: 3.5651 μB (∫|ρ↑−ρ↓|, with the PAW one-centre terms)
E sigma→0 (E₀):  -118145.275502 eV

Our DFT code, spin-polarised r²SCAN+U with U in eV of Mn 5.52, Pt 3.35, polymorph S202, seeded moments: last state (some lines and columns)
Crystal: 50 atoms, lattice volume = 740.160 Å³
Starting moments: Σ|m| = 2.93 μB on 1 of 50 sites
SCF iter   1: dr2=1.41e3  M=0.003 μB ∫|m|=0.250 μB
SCF iter   2: dr2=3.21e2  M=0.035 μB ∫|m|=0.522 μB
SCF iter   9: dr2=3.15e-2  M=3.000 μB ∫|m|=3.467 μB
SCF iter  17: F=-118145.275510 eV  dr2=3.95e-7  M=3.000 μB ∫|m|=3.548 μB
SCF converged after 17 iterations
Magnetization: 3.0000 μB (211.0000 up, 208.0000 down)
Absolute magnetization: 3.5675 μB (∫|ρ↑−ρ↓|, with the PAW one-centre terms)
E sigma→0 (E₀):  -118145.275510 eV

Our DFT code, spin-polarised r²SCAN+U with U in eV of Mn 5.53, Pt 3.33, polymorph S216, seeded moments: free atoms (some lines and columns)
Crystal: 50 atoms, lattice volume = 737.620 Å³
Starting moments: Σ|m| = 11 μB on 3 of 50 sites
SCF iter   1: F=-117012.913021 eV  dr2=1.27e3  M=1.975 μB ∫|m|=2.467 μB
SCF iter   2: F=-118109.910857 eV  dr2=7.26e1  M=3.000 μB ∫|m|=5.002 μB
SCF iter   9: F=-118145.283912 eV  dr2=6.73e-2  M=3.000 μB ∫|m|=3.637 μB
SCF iter  16: F=-118145.301513 eV  dr2=4.64e-6  M=3.000 μB ∫|m|=3.531 μB
SCF converged after 16 iterations
Magnetization: 3.0000 μB (211.0000 up, 208.0000 down)
Absolute magnetization: 3.5521 μB (∫|ρ↑−ρ↓|, with the PAW one-centre terms)
E sigma→0 (E₀):  -118145.301513 eV

Our DFT code, spin-polarised r²SCAN+U with U in eV of Mn 5.53, Pt 3.33, polymorph S216, seeded moments: nominal charges (some lines and columns)
Crystal: 50 atoms, lattice volume = 737.620 Å³
Starting moments: Σ|m| = 10.45 μB on 3 of 50 sites
SCF iter   1: dr2=1.09e3  M=3.953 μB ∫|m|=4.220 μB
SCF iter   2: dr2=1.09e2  M=6.829 μB ∫|m|=7.380 μB
SCF iter  12: F=-118144.606986 eV  dr2=6.94e-1  M=3.000 μB ∫|m|=4.694 μB
SCF iter  23: F=-118145.301503 eV  dr2=1.28e-6  M=3.000 μB ∫|m|=3.525 μB
SCF converged after 23 iterations
Magnetization: 3.0000 μB (211.0000 up, 208.0000 down)
Absolute magnetization: 3.5456 μB (∫|ρ↑−ρ↓|, with the PAW one-centre terms)
E sigma→0 (E₀):  -118145.301503 eV

Our DFT code, spin-polarised r²SCAN+U with U in eV of Mn 5.53, Pt 3.33, polymorph S216, seeded moments: last state (some lines and columns)
Crystal: 50 atoms, lattice volume = 737.620 Å³
Starting moments: Σ|m| = 2.92 μB on 1 of 50 sites
SCF iter   1: dr2=1.29e3  M=0.010 μB ∫|m|=0.253 μB
SCF iter   2: dr2=7.57e1  M=3.000 μB ∫|m|=3.135 μB
SCF iter   8: dr2=5.48e-2  M=3.000 μB ∫|m|=3.476 μB
SCF iter  15: F=-118145.301505 eV  dr2=8.90e-6  M=3.000 μB ∫|m|=3.526 μB
SCF converged after 15 iterations
Magnetization: 3.0000 μB (211.0000 up, 208.0000 down)
Absolute magnetization: 3.5467 μB (∫|ρ↑−ρ↓|, with the PAW one-centre terms)
E sigma→0 (E₀):  -118145.301505 eV

Our DFT code, spin-polarised r²SCAN+U with U in eV of Mn 5.48, Pt 3.34, polymorph S230, seeded moments: free atoms (some lines and columns)
Crystal: 50 atoms, lattice volume = 709.188 Å³
Starting moments: Σ|m| = 11 μB on 3 of 50 sites
SCF iter   1: F=-117282.211058 eV  dr2=9.79e2  M=3.666 μB ∫|m|=4.138 μB
SCF iter   2: F=-118055.277709 eV  dr2=1.25e2  M=3.000 μB ∫|m|=4.811 μB
SCF iter  10: F=-118144.720121 eV  dr2=1.37e0  M=3.000 μB ∫|m|=3.565 μB
SCF iter  19: F=-118145.238967 eV  dr2=1.25e-5  M=3.000 μB ∫|m|=3.513 μB
SCF converged after 19 iterations
Magnetization: 3.0000 μB (211.0000 up, 208.0000 down)
Absolute magnetization: 3.5337 μB (∫|ρ↑−ρ↓|, with the PAW one-centre terms)
E sigma→0 (E₀):  -118145.238967 eV

Our DFT code, spin-polarised r²SCAN+U with U in eV of Mn 5.48, Pt 3.34, polymorph S230, seeded moments: nominal charges (some lines and columns)
Crystal: 50 atoms, lattice volume = 709.188 Å³
Starting moments: Σ|m| = 10.45 μB on 3 of 50 sites
SCF iter   1: dr2=9.65e2  M=3.683 μB ∫|m|=4.049 μB
SCF iter   2: dr2=9.46e1  M=6.999 μB ∫|m|=7.784 μB
SCF iter  10: F=-118144.771319 eV  dr2=1.43e-1  M=3.000 μB ∫|m|=4.695 μB
SCF iter  19: F=-118145.238959 eV  dr2=1.86e-6  M=3.000 μB ∫|m|=3.507 μB
SCF converged after 19 iterations
Magnetization: 3.0000 μB (211.0000 up, 208.0000 down)
Absolute magnetization: 3.5278 μB (∫|ρ↑−ρ↓|, with the PAW one-centre terms)
E sigma→0 (E₀):  -118145.238959 eV

Our DFT code, spin-polarised r²SCAN+U with U in eV of Mn 5.48, Pt 3.34, polymorph S230, seeded moments: last state (some lines and columns)
Crystal: 50 atoms, lattice volume = 709.188 Å³
Starting moments: Σ|m| = 2.92 μB on 1 of 50 sites
SCF iter   1: dr2=9.69e2  M=0.016 μB ∫|m|=0.250 μB
SCF iter   2: dr2=6.52e1  M=3.000 μB ∫|m|=3.132 μB
SCF iter   8: dr2=4.16e-2  M=3.000 μB ∫|m|=3.464 μB
SCF iter  15: F=-118145.238964 eV  dr2=3.72e-6  M=3.000 μB ∫|m|=3.507 μB
SCF converged after 15 iterations
Magnetization: 3.0000 μB (211.0000 up, 208.0000 down)
Absolute magnetization: 3.5279 μB (∫|ρ↑−ρ↓|, with the PAW one-centre terms)
E sigma→0 (E₀):  -118145.238964 eV

Our DFT code, spin-polarised r²SCAN+U with U in eV of Mn 5.52, Pt 3.36, polymorph S446, seeded moments: free atoms (some lines and columns)
Crystal: 50 atoms, lattice volume = 698.858 Å³
Starting moments: Σ|m| = 11 μB on 3 of 50 sites
SCF iter   1: F=-117340.398488 eV  dr2=9.10e2  M=3.821 μB ∫|m|=4.260 μB
SCF iter   2: F=-118002.173457 eV  dr2=1.84e2  M=3.000 μB ∫|m|=4.486 μB
SCF iter   9: F=-118145.019362 eV  dr2=8.95e-2  M=3.000 μB ∫|m|=3.873 μB
SCF iter  16: F=-118145.094863 eV  dr2=1.16e-5  M=3.000 μB ∫|m|=3.515 μB
SCF converged after 16 iterations
Magnetization: 3.0000 μB (211.0000 up, 208.0000 down)
Absolute magnetization: 3.5359 μB (∫|ρ↑−ρ↓|, with the PAW one-centre terms)
E sigma→0 (E₀):  -118145.094863 eV

Our DFT code, spin-polarised r²SCAN+U with U in eV of Mn 5.52, Pt 3.36, polymorph S446, seeded moments: nominal charges (some lines and columns)
Crystal: 50 atoms, lattice volume = 698.858 Å³
Starting moments: Σ|m| = 10.45 μB on 3 of 50 sites
SCF iter   1: dr2=9.03e2  M=3.839 μB ∫|m|=4.222 μB
SCF iter   2: dr2=1.53e2  M=3.000 μB ∫|m|=4.697 μB
SCF iter  10: F=-118144.647616 eV  dr2=9.46e-2  M=3.000 μB ∫|m|=4.683 μB
SCF iter  19: F=-118145.094860 eV  dr2=2.42e-6  M=3.000 μB ∫|m|=3.513 μB
SCF converged after 19 iterations
Magnetization: 3.0000 μB (211.0000 up, 208.0000 down)
Absolute magnetization: 3.5339 μB (∫|ρ↑−ρ↓|, with the PAW one-centre terms)
E sigma→0 (E₀):  -118145.094860 eV

Our DFT code, spin-polarised r²SCAN+U with U in eV of Mn 5.52, Pt 3.36, polymorph S446, seeded moments: last state (some lines and columns)
Crystal: 50 atoms, lattice volume = 698.858 Å³
Starting moments: Σ|m| = 2.91 μB on 1 of 50 sites
SCF iter   1: dr2=7.48e2  M=0.034 μB ∫|m|=0.257 μB
SCF iter   2: dr2=5.99e1  M=3.000 μB ∫|m|=3.138 μB
SCF iter   8: dr2=3.96e-2  M=3.000 μB ∫|m|=3.466 μB
SCF iter  15: F=-118145.094862 eV  dr2=3.00e-6  M=3.000 μB ∫|m|=3.513 μB
SCF converged after 15 iterations
Magnetization: 3.0000 μB (211.0000 up, 208.0000 down)
Absolute magnetization: 3.5336 μB (∫|ρ↑−ρ↓|, with the PAW one-centre terms)
E sigma→0 (E₀):  -118145.094862 eV

Our DFT code, spin-polarised r²SCAN+U with U in eV of Mn 5.5, Pt 3.34, polymorph S72 (state S78), seeded moments: free atoms (some lines and columns)
Crystal: 50 atoms, lattice volume = 720.109 Å³
Starting moments: Σ|m| = 11 μB on 3 of 50 sites
SCF iter   1: F=-116930.783045 eV  dr2=1.35e3  M=0.374 μB ∫|m|=1.219 μB
SCF iter   2: F=-118075.947071 eV  dr2=1.08e2  M=3.000 μB ∫|m|=4.182 μB
SCF iter  11: F=-118144.982524 eV  dr2=1.12e0  M=3.000 μB ∫|m|=3.851 μB
SCF iter  21: F=-118145.436005 eV  dr2=3.70e-6  M=3.000 μB ∫|m|=3.514 μB
SCF converged after 21 iterations
Magnetization: 3.0000 μB (211.0000 up, 208.0000 down)
Absolute magnetization: 3.5335 μB (∫|ρ↑−ρ↓|, with the PAW one-centre terms)
E sigma→0 (E₀):  -118145.436005 eV

Our DFT code, spin-polarised r²SCAN+U with U in eV of Mn 5.5, Pt 3.34, polymorph S72 (state S78), seeded moments: nominal charges (some lines and columns)
Crystal: 50 atoms, lattice volume = 720.109 Å³
Starting moments: Σ|m| = 10.45 μB on 3 of 50 sites
SCF iter   1: dr2=1.01e3  M=3.980 μB ∫|m|=4.195 μB
SCF iter   2: dr2=1.70e2  M=5.000 μB ∫|m|=5.671 μB
SCF iter  11: F=-118145.026041 eV  dr2=4.75e-2  M=3.000 μB ∫|m|=4.626 μB
SCF iter  20: F=-118145.436011 eV  dr2=2.77e-6  M=3.000 μB ∫|m|=3.517 μB
SCF converged after 20 iterations
Magnetization: 3.0000 μB (211.0000 up, 208.0000 down)
Absolute magnetization: 3.5366 μB (∫|ρ↑−ρ↓|, with the PAW one-centre terms)
E sigma→0 (E₀):  -118145.436011 eV

Our DFT code, spin-polarised r²SCAN+U with U in eV of Mn 5.5, Pt 3.34, polymorph S72 (state S78), seeded moments: last state (some lines and columns)
Crystal: 50 atoms, lattice volume = 720.109 Å³
Starting moments: Σ|m| = 2.91 μB on 1 of 50 sites
SCF iter   1: dr2=1.41e3  M=0.001 μB ∫|m|=0.245 μB
SCF iter   2: dr2=3.12e2  M=0.185 μB ∫|m|=0.668 μB
SCF iter   9: dr2=8.80e-2  M=3.000 μB ∫|m|=3.401 μB
SCF iter  17: F=-118145.436013 eV  dr2=1.83e-6  M=3.000 μB ∫|m|=3.516 μB
SCF converged after 17 iterations
Magnetization: 3.0000 μB (211.0000 up, 208.0000 down)
Absolute magnetization: 3.5355 μB (∫|ρ↑−ρ↓|, with the PAW one-centre terms)
E sigma→0 (E₀):  -118145.436013 eV

Our DFT code, spin-polarised r²SCAN+U with U in eV of Mn 5.51, Pt 3.34, polymorph S74, seeded moments: free atoms (some lines and columns)
Crystal: 50 atoms, lattice volume = 706.337 Å³
Starting moments: Σ|m| = 11 μB on 3 of 50 sites
SCF iter   1: F=-117471.403921 eV  dr2=7.75e2  M=1.110 μB ∫|m|=2.753 μB
SCF iter   2: F=-117945.825837 eV  dr2=2.71e2  M=3.000 μB ∫|m|=3.728 μB
SCF iter   9: F=-118145.373106 eV  dr2=3.67e-2  M=3.000 μB ∫|m|=3.811 μB
SCF iter  16: F=-118145.410961 eV  dr2=2.60e-6  M=3.000 μB ∫|m|=3.522 μB
SCF converged after 16 iterations
Magnetization: 3.0000 μB (211.0000 up, 208.0000 down)
Absolute magnetization: 3.5421 μB (∫|ρ↑−ρ↓|, with the PAW one-centre terms)
E sigma→0 (E₀):  -118145.410961 eV

Our DFT code, spin-polarised r²SCAN+U with U in eV of Mn 5.51, Pt 3.34, polymorph S74, seeded moments: nominal charges (some lines and columns)
Crystal: 50 atoms, lattice volume = 706.337 Å³
Starting moments: Σ|m| = 10.45 μB on 3 of 50 sites
SCF iter   1: dr2=7.70e2  M=1.360 μB ∫|m|=3.117 μB
SCF iter   2: dr2=2.14e2  M=3.000 μB ∫|m|=4.178 μB
SCF iter  11: F=-118144.970194 eV  dr2=1.01e-1  M=3.000 μB ∫|m|=4.674 μB
SCF iter  20: F=-118145.410958 eV  dr2=3.93e-6  M=3.000 μB ∫|m|=3.522 μB
SCF converged after 20 iterations
Magnetization: 3.0000 μB (211.0000 up, 208.0000 down)
Absolute magnetization: 3.5415 μB (∫|ρ↑−ρ↓|, with the PAW one-centre terms)
E sigma→0 (E₀):  -118145.410958 eV

Our DFT code, spin-polarised r²SCAN+U with U in eV of Mn 5.51, Pt 3.34, polymorph S74, seeded moments: last state (some lines and columns)
Crystal: 50 atoms, lattice volume = 706.337 Å³
Starting moments: Σ|m| = 2.92 μB on 1 of 50 sites
SCF iter   1: dr2=7.37e2  M=0.006 μB ∫|m|=0.236 μB
SCF iter   2: dr2=6.01e1  M=3.000 μB ∫|m|=3.127 μB
SCF iter   8: dr2=3.26e-2  M=3.000 μB ∫|m|=3.476 μB
SCF iter  15: F=-118145.410959 eV  dr2=3.53e-6  M=3.000 μB ∫|m|=3.521 μB
SCF converged after 15 iterations
Magnetization: 3.0000 μB (211.0000 up, 208.0000 down)
Absolute magnetization: 3.5411 μB (∫|ρ↑−ρ↓|, with the PAW one-centre terms)
E sigma→0 (E₀):  -118145.410959 eV

Our DFT code, spin-polarised r²SCAN+U with U in eV of Mn 5.52, Pt 3.38, polymorph S80, seeded moments: free atoms (some lines and columns)
Crystal: 50 atoms, lattice volume = 688.678 Å³
Starting moments: Σ|m| = 11 μB on 3 of 50 sites
SCF iter   1: F=-117332.793864 eV  dr2=9.18e2  M=2.899 μB ∫|m|=3.475 μB
SCF iter   2: F=-117942.323853 eV  dr2=2.77e2  M=3.000 μB ∫|m|=3.797 μB
SCF iter   8: F=-118145.248155 eV  dr2=6.27e-2  M=3.000 μB ∫|m|=3.900 μB
SCF iter  15: F=-118145.310941 eV  dr2=7.05e-6  M=3.000 μB ∫|m|=3.498 μB
SCF converged after 15 iterations
Magnetization: 3.0000 μB (211.0000 up, 208.0000 down)
Absolute magnetization: 3.5192 μB (∫|ρ↑−ρ↓|, with the PAW one-centre terms)
E sigma→0 (E₀):  -118145.310941 eV

Our DFT code, spin-polarised r²SCAN+U with U in eV of Mn 5.52, Pt 3.38, polymorph S80, seeded moments: nominal charges (some lines and columns)
Crystal: 50 atoms, lattice volume = 688.678 Å³
Starting moments: Σ|m| = 10.45 μB on 3 of 50 sites
SCF iter   1: dr2=9.03e2  M=2.850 μB ∫|m|=3.580 μB
SCF iter   2: dr2=2.86e2  M=3.095 μB ∫|m|=3.911 μB
SCF iter  11: F=-118144.874157 eV  dr2=1.09e-1  M=3.000 μB ∫|m|=4.651 μB
SCF iter  20: F=-118145.310944 eV  dr2=3.96e-6  M=3.000 μB ∫|m|=3.500 μB
SCF converged after 20 iterations
Magnetization: 3.0000 μB (211.0000 up, 208.0000 down)
Absolute magnetization: 3.5206 μB (∫|ρ↑−ρ↓|, with the PAW one-centre terms)
E sigma→0 (E₀):  -118145.310944 eV

Our DFT code, spin-polarised r²SCAN+U with U in eV of Mn 5.52, Pt 3.38, polymorph S80, seeded moments: last state (some lines and columns)
Crystal: 50 atoms, lattice volume = 688.678 Å³
Starting moments: Σ|m| = 2.91 μB on 1 of 50 sites
SCF iter   1: dr2=7.56e2  M=0.014 μB ∫|m|=0.240 μB
SCF iter   2: dr2=6.00e1  M=3.000 μB ∫|m|=3.132 μB
SCF iter   8: dr2=3.67e-2  M=3.000 μB ∫|m|=3.455 μB
SCF iter  15: F=-118145.310945 eV  dr2=2.16e-6  M=3.000 μB ∫|m|=3.499 μB
SCF converged after 15 iterations
Magnetization: 3.0000 μB (211.0000 up, 208.0000 down)
Absolute magnetization: 3.5196 μB (∫|ρ↑−ρ↓|, with the PAW one-centre terms)
E sigma→0 (E₀):  -118145.310945 eV

Our DFT code, spin-polarised r²SCAN+U with U in eV of Mn 5.53, Pt 3.37, polymorph S82, seeded moments: free atoms (some lines and columns)
Crystal: 50 atoms, lattice volume = 683.338 Å³
Starting moments: Σ|m| = 11 μB on 3 of 50 sites
SCF iter   1: F=-117206.209455 eV  dr2=1.05e3  M=3.920 μB ∫|m|=4.250 μB
SCF iter   2: F=-118089.645804 eV  dr2=8.87e1  M=3.000 μB ∫|m|=4.709 μB
SCF iter  10: F=-118145.004860 eV  dr2=7.60e-1  M=3.000 μB ∫|m|=3.566 μB
SCF iter  18: F=-118145.300322 eV  dr2=1.78e-5  M=3.000 μB ∫|m|=3.507 μB
SCF converged after 18 iterations
Magnetization: 3.0000 μB (211.0000 up, 208.0000 down)
Absolute magnetization: 3.5276 μB (∫|ρ↑−ρ↓|, with the PAW one-centre terms)
E sigma→0 (E₀):  -118145.300322 eV

Our DFT code, spin-polarised r²SCAN+U with U in eV of Mn 5.53, Pt 3.37, polymorph S82, seeded moments: nominal charges (some lines and columns)
Crystal: 50 atoms, lattice volume = 683.338 Å³
Starting moments: Σ|m| = 10.45 μB on 3 of 50 sites
SCF iter   1: dr2=1.04e3  M=3.929 μB ∫|m|=4.236 μB
SCF iter   2: dr2=7.66e1  M=4.381 μB ∫|m|=5.905 μB
SCF iter  12: F=-118144.413178 eV  dr2=2.11e0  M=3.000 μB ∫|m|=3.868 μB
SCF iter  23: F=-118145.300315 eV  dr2=1.07e-5  M=3.000 μB ∫|m|=3.513 μB
SCF converged after 23 iterations
Magnetization: 3.0000 μB (211.0000 up, 208.0000 down)
Absolute magnetization: 3.5344 μB (∫|ρ↑−ρ↓|, with the PAW one-centre terms)
E sigma→0 (E₀):  -118145.300315 eV

Our DFT code, spin-polarised r²SCAN+U with U in eV of Mn 5.53, Pt 3.37, polymorph S82, seeded moments: last state (some lines and columns)
Crystal: 50 atoms, lattice volume = 683.338 Å³
Starting moments: Σ|m| = 2.91 μB on 1 of 50 sites
SCF iter   1: dr2=7.69e2  M=0.008 μB ∫|m|=0.234 μB
SCF iter   2: dr2=6.04e1  M=3.000 μB ∫|m|=3.135 μB
SCF iter   8: dr2=3.58e-2  M=3.000 μB ∫|m|=3.459 μB
SCF iter  15: F=-118145.300319 eV  dr2=2.01e-6  M=3.000 μB ∫|m|=3.503 μB
SCF converged after 15 iterations
Magnetization: 3.0000 μB (211.0000 up, 208.0000 down)
Absolute magnetization: 3.5235 μB (∫|ρ↑−ρ↓|, with the PAW one-centre terms)
E sigma→0 (E₀):  -118145.300319 eV

Our DFT code, spin-polarised r²SCAN+U with U in eV of Mn 5.49, Pt 3.38, polymorph S87, seeded moments: free atoms (some lines and columns)
Crystal: 50 atoms, lattice volume = 685.368 Å³
Starting moments: Σ|m| = 11 μB on 3 of 50 sites
SCF iter   1: F=-117217.008384 eV  dr2=1.04e3  M=3.809 μB ∫|m|=4.205 μB
SCF iter   2: F=-118087.745344 eV  dr2=9.13e1  M=3.000 μB ∫|m|=4.827 μB
SCF iter   8: F=-118145.248968 eV  dr2=7.82e-2  M=3.000 μB ∫|m|=3.950 μB
SCF iter  15: F=-118145.310916 eV  dr2=8.87e-6  M=3.000 μB ∫|m|=3.501 μB
SCF converged after 15 iterations
Magnetization: 3.0000 μB (211.0000 up, 208.0000 down)
Absolute magnetization: 3.5224 μB (∫|ρ↑−ρ↓|, with the PAW one-centre terms)
E sigma→0 (E₀):  -118145.310916 eV

Our DFT code, spin-polarised r²SCAN+U with U in eV of Mn 5.49, Pt 3.38, polymorph S87, seeded moments: nominal charges (some lines and columns)
Crystal: 50 atoms, lattice volume = 685.368 Å³
Starting moments: Σ|m| = 10.45 μB on 3 of 50 sites
SCF iter   1: dr2=1.03e3  M=3.742 μB ∫|m|=4.120 μB
SCF iter   2: dr2=8.01e1  M=5.000 μB ∫|m|=6.380 μB
SCF iter  11: F=-118144.878862 eV  dr2=9.53e-2  M=3.000 μB ∫|m|=4.672 μB
SCF iter  20: F=-118145.310912 eV  dr2=3.01e-6  M=3.000 μB ∫|m|=3.497 μB
SCF converged after 20 iterations
Magnetization: 3.0000 μB (211.0000 up, 208.0000 down)
Absolute magnetization: 3.5181 μB (∫|ρ↑−ρ↓|, with the PAW one-centre terms)
E sigma→0 (E₀):  -118145.310912 eV

Our DFT code, spin-polarised r²SCAN+U with U in eV of Mn 5.49, Pt 3.38, polymorph S87, seeded moments: last state (some lines and columns)
Crystal: 50 atoms, lattice volume = 685.368 Å³
Starting moments: Σ|m| = 2.91 μB on 1 of 50 sites
SCF iter   1: dr2=7.74e2  M=0.014 μB ∫|m|=0.252 μB
SCF iter   2: dr2=2.82e2  M=0.006 μB ∫|m|=0.543 μB
SCF iter  10: F=-118145.224504 eV  dr2=2.06e-1  M=3.000 μB ∫|m|=3.425 μB
SCF iter  18: F=-118145.310906 eV  dr2=3.58e-5  M=3.000 μB ∫|m|=3.503 μB
SCF converged after 18 iterations
Magnetization: 3.0000 μB (211.0000 up, 208.0000 down)
Absolute magnetization: 3.5239 μB (∫|ρ↑−ρ↓|, with the PAW one-centre terms)
E sigma→0 (E₀):  -118145.310906 eV
